# A search for the first reaction for S1: Zr2Si3Se9O

Its self-consistent runs, the preliminary ones and those for corrections included. Energies and band edges depend on the cutoff and k-points, and different programs and functionals share no zero
| Program | Functional | Cutoff (eV) | Cell | Å³/atom | k-points | Energy (eV) | Pressure (GPa) | Largest force (eV/Å) |
| --- | --- | --- | --- | --- | --- | --- | --- | --- |
| VASP | r2scan+rvv10 (spin) | 500 | Si3O6 | 12.652 | 13 | −88.07432 |  | 0.0494 |
| VASP | r2scan+rvv10 | 600 | Si3O6 | 12.206 | 7 | −88.09408 | −0.076 | 0.0245 |
| VASP | r2scan+rvv10 | 600 | Si3O6 | 12.206 | 27 | −88.09413 | −0.070 | 0.0245 |
| VASP | r2scan+rvv10 (spin) | 500 | Si4Se8 | 28.550 | 8 | −154.07810 |  | 0.0555 |
| VASP | r2scan+rvv10 | 600 | Si4Se8 | 26.765 | 6 | −154.13678 | 0.025 | 0.0063 |
| VASP | r2scan+rvv10 | 600 | Si4Se8 | 26.777 | 6 | −154.13683 | −0.001 | 0.0020 |
| VASP | r2scan+rvv10 | 600 | Si4Se8 | 26.777 | 24 | −154.15526 | 0.006 | 0.0141 |
| VASP | r2scan+rvv10 (spin) | 500 | Zr1Se2 | 26.836 | 12 | −57.31565 |  | 0.0464 |
| VASP | r2scan+rvv10 | 600 | Zr1Se2 | 25.829 | 12 | −57.34751 | −0.023 | 0.0011 |
| VASP | r2scan+rvv10 | 600 | Zr1Se2 | 25.829 | 38 | −57.38262 | −0.198 | 0.0181 |
| VASP | r2scan+rvv10 (spin) | 500 | Si2Se4 | 31.674 | 8 | −76.92326 |  | 0.0597 |
| VASP | r2scan+rvv10 | 600 | Si2Se4 | 28.003 | 8 | −76.99636 | 0.027 | 0.0018 |
| VASP | r2scan+rvv10 | 600 | Si2Se4 | 28.027 | 8 | −76.99661 | 0.007 | 0.0023 |
| VASP | r2scan+rvv10 | 600 | Si2Se4 | 28.027 | 27 | −76.99295 | 0.039 | 0.0080 |
| VASP | r2scan+rvv10 (spin) | 500 | Ag8Se1 | 17.855 | 9 | −164.31712 |  | 0.0246 |
| VASP | r2scan+rvv10 | 600 | Ag8Se1 | 17.511 | 11 | −164.22658 | 0.008 | 0.0036 |
| VASP | r2scan+rvv10 (spin) | 500 | Ag8Se1 | 17.511 | 26 | −164.14676 |  | 0.0442 |
| VASP | r2scan+rvv10 | 500 | Ag8Se1 | 17.511 | 26 | −164.14675 |  | 0.0414 |
| VASP | r2scan+rvv10 | 600 | Ag8Se1 | 17.511 | 42 | −164.30694 | −0.083 | 0.0555 |
